# Band alignment by G₀W₀ for S10: RbMgAuBr4

Its self-consistent runs, the preliminary ones and those for corrections included. Energies and band edges depend on the cutoff and k-points, and different programs and functionals share no zero. A gap that is reported also takes in k-points off these meshes
| Program | Functional | Cutoff (eV) | Cell | Å³/atom | k-points | Energy (eV) | Band edges on its mesh (eV) | Pressure (GPa) | Largest force (eV/Å) |
| --- | --- | --- | --- | --- | --- | --- | --- | --- | --- |
| Our DFT code | r2scan+rvv10 | 500 | Rb2Mg2Au2Br8 | 30.747 | 14 | −59076.00162 | 3.4243 6.6295 | 0.002 | 0.0344 |
| Our DFT code | r2scan+rvv10 | 500 | Rb2Mg2Au2Br8 | 30.747 | 51 | −59076.00164 | 3.4105 6.6295 | 0.002 | 0.0344 |
| Our DFT code | r2scan+rvv10 | 500 | Rb2Mg2Au2Br8 | 30.747 | 14 | −59076.00162 | 3.4243 6.6295 |  |  |
| Our DFT code | r2scan+rvv10 | 500 | Rb8Br32Mg8Au8 | 66.508 | 4 | −236300.29880 | −1.6918 1.5461 | −0.063 | 0.3055 |
| Our DFT code | r2scan+rvv10 | 500 | Rb8Br32Mg8Au8 | 66.508 | 4 | −236300.29874 | −1.7117 1.5461 | −0.063 | 0.3054 |
| Our DFT code | r2scan+rvv10 | 500 | Rb2Mg2Au2Br8 | 30.747 | 26 | −59076.00162 | 3.3804 6.6295 | 0.002 | 0.0344 |
| Our DFT code | r2scan+rvv10 | 500 | Rb6Br24Mg6Au6 | 48.377 | 7 | −177224.70490 | 0.1048 1.6518 | −0.191 | 1.0903 |
| Our DFT code | r2scan+rvv10 | 500 | Rb2Mg2Au2Br8 | 30.747 | 19 | −59076.00146 | 3.3805 6.6296 | 0.002 | 0.0344 |
| Our DFT code | r2scan+rvv10 | 500 | Rb4Br16Mg4Au4 | 57.192 | 5 | −118150.45423 | −0.9887 2.4194 | −0.014 | 0.1397 |
| Our DFT code | r2scan+rvv10 | 500 | Rb4Br16Mg4Au4 | 57.192 | 7 | −118150.45468 | −0.9617 2.4193 | −0.014 | 0.1396 |
| Our DFT code | r2scan+rvv10 | 500 | Rb12Br48Au12Mg12 | 54.080 | 4 | −354451.86234 | −0.4019 2.8947 | −0.112 | 0.8342 |
| Our DFT code | r2scan+rvv10 | 500 | Rb4Mg4Au4Br16 | 30.747 | 14 | −118152.00323 | 3.3804 6.6295 | 0.002 | 0.0345 |
| Our DFT code | r2scan+rvv10 | 500 | Rb8Br32Au8Mg8 | 65.747 | 4 | −236300.56638 | −1.4309 1.8679 | 0.009 | 0.1812 |
| Our DFT code | r2scan+rvv10 | 500 | Rb8Br32Au8Mg8 | 65.747 | 4 | −236300.56628 | −1.4578 1.8679 | 0.009 | 0.1812 |
| Our DFT code | r2scan+rvv10 | 500 | Br16Rb4Mg4Au4 | 73.487 | 4 | −118149.80396 | −2.3283 1.0552 | −0.102 | 0.0210 |
| Our DFT code | r2scan+rvv10 | 500 | Br16Rb4Mg4Au4 | 73.487 | 4 | −118149.80396 | −2.3283 1.0551 | −0.102 | 0.0210 |
| Our DFT code | r2scan+rvv10 | 500 | Rb2Mg2Au2Br8 | 30.747 | 16 | −59076.00122 | 3.4072 6.6296 | 0.003 | 0.0345 |
| Our DFT code | r2scan+rvv10 | 500 | Rb12Br48Mg12Au12 | 54.588 | 4 | −354452.44394 | −0.7475 2.4779 | −0.073 | 0.1436 |
| Our DFT code | r2scan+rvv10 | 500 | Rb12Br48Mg12Au12 | 54.588 | 4 | −354452.44374 | −0.7767 2.4779 | −0.073 | 0.1437 |
| Our DFT code | r2scan+rvv10 | 500 | Rb2Mg2Au2Br8 | 30.747 | 10 | −59076.00109 | 3.4243 6.6296 | 0.003 | 0.0347 |
| VASP | r2scan+rvv10 | 600 | Rb2Mg2Au2Br8 | 30.747 | 14 | −261.54832 |  | 0.020 | 0.0204 |

Further known sources of error: the limited number of empty bands.
